# A search for the first reaction for S13: Ba4Ti3Si3

Its self-consistent runs, the preliminary ones and those for corrections included. Energies and band edges depend on the cutoff and k-points, and different programs and functionals share no zero
| Program | Functional | Cutoff (eV) | Cell | Å³/atom | k-points | Energy (eV) | Pressure (GPa) | Largest force (eV/Å) |
| --- | --- | --- | --- | --- | --- | --- | --- | --- |
| VASP | r2scan+rvv10 (spin) | 500 | Ba8Si4 | 38.912 | 6 | −259.13269 |  | 0.0462 |
| VASP | r2scan+rvv10 | 600 | Ba8Si4 | 37.783 | 6 | −259.18493 | 0.032 | 0.0143 |
| VASP | r2scan+rvv10 | 600 | Ba8Si4 | 37.783 | 16 | −259.22692 | 0.014 | 0.0170 |
| VASP | r2scan+rvv10 (spin) | 500 | Ti10Si6 | 15.362 | 9 | −214.09353 |  | 0.0732 |
| VASP | r2scan+rvv10 (spin) | 600 | Ti10Si6 | 15.239 | 9 | −214.31697 | 0.028 | 0.0007 |
| VASP | r2scan+rvv10 (spin) | 600 | Ti10Si6 | 15.239 | 9 | −214.31675 | −0.006 | 0.0008 |
| VASP | r2scan+rvv10 (spin) | 500 | Ti10Si6 | 15.239 | 20 | −214.13847 |  | 0.0245 |
| VASP | r2scan+rvv10 | 500 | Ti10Si6 | 15.239 | 20 | −214.13689 |  | 0.0221 |
| VASP | r2scan+rvv10 | 600 | Ti10Si6 | 15.239 | 30 | −214.30280 | 0.063 | 0.0142 |
| VASP | r2scan+rvv10 (spin) | 500 | Ba6Pt2 | 52.763 | 4 | −270.52596 |  | 0.0234 |
| VASP | r2scan+rvv10 | 600 | Ba6Pt2 | 50.611 | 5 | −270.57099 | 0.015 | 0.0038 |
| VASP | r2scan+rvv10 | 600 | Ba6Pt2 | 50.611 | 23 | −270.57789 | 0.004 | 0.0118 |
| VASP | r2scan+rvv10 (spin) | 500 | Ba4Pt1 | 54.253 | 10 | −162.70313 |  | 0.0389 |
| VASP | r2scan+rvv10 (spin) | 600 | Ba4Pt1 | 52.786 | 13 | −162.67397 | 0.014 | 0.0095 |
| VASP | r2scan+rvv10 | 500 | Ba4Pt1 | 52.786 | 30 | −162.61698 |  | 0.0389 |
| VASP | r2scan+rvv10 (spin) | 500 | Ba4Pt1 | 52.786 | 30 | −162.65978 |  | 0.0341 |
| VASP | r2scan+rvv10 (spin) | 600 | Ba4Pt1 | 52.786 | 52 | −162.67340 | −0.011 | 0.0232 |
